# Charges and bonding: K6Rb6Tl6Hg7Au7F32, polymorph S73

Calculated with VASP (r²SCAN+rVV10 and r²SCAN).

The nominal charges in K6Rb6Tl6Hg7Au7F32 are K +1, Rb +1, Tl +1, Hg +1, Au +1 and F -1.

Charges and bonding of K6Rb6Tl6Hg7Au7F32 in polymorph S73
Structure: S73 (P1), 64 atoms
Method: Bader basins of the density in r²SCAN with rVV10, by critic2

Bader charges (e) and basin volumes (Å³), as each element's mean (± is the change with lighter settings, and at least 0.01)
Rb: +0.90 ± 0.01, nominal charge +1, volume 27.1, sites from +0.89 to +0.91
K: +0.89 ± 0.01, nominal charge +1, volume 19.9
Tl: +1.36 ± 0.01, nominal charge +1, volume 20.6, sites from +0.85 to +1.87
Hg: +0.76 ± 0.01, nominal charge +1, volume 20.9, sites from +0.68 to +0.88
Au: -0.02 ± 0.01, nominal charge +1, volume 21.5, sites from -0.08 to +0.19
F: -0.75 ± 0.01, nominal charge -1, volume 16.5, sites from -0.79 to -0.72
Nominal charges are assumed with the formula, for every polymorph alike, and need not be this structure's oxidation states

Hirshfeld charges (e), as each element's mean
Rb +0.34, K +0.26, Tl +0.48, Hg +0.39, Au +0.06, F -0.30

Least density on the line between neighbours (e/Å³), as a mean, with their mean distance and the ELF there
Au–F: 0.51 at 2.18 Å, ELF 0.14
Tl–F: 0.48 at 2.23 Å, ELF 0.15
Hg–F: 0.45 at 2.25 Å, ELF 0.12
Hg–Hg: 0.38 at 2.73 Å, ELF 0.26
Tl–Au: 0.33 at 2.83 Å, ELF 0.25
Hg–Au: 0.31 at 2.85 Å, ELF 0.22
Au–Au: 0.29 at 2.89 Å, ELF 0.20
K–F: 0.12 at 2.67 Å, ELF 0.03

Range of the smooth density's electrostatic energy at the nuclei, among each element's sites (eV; not core levels: no exchange, correlation or one-centre terms)
Rb 0.34, K 0.62, Tl 0.63, Hg 0.47, Au 0.75, F 0.99

Wall time and hardware
Rough PBE steps, only to start the orbitals (for the charges), in VASP at 600 eV, 64 atoms of S73 (P1), 16 k-points, 408 bands: 6130 s on 16 CPU cores (AMD EPYC)
r²SCAN+rVV10, self-consistent (for the charges), in VASP at 600 eV, 64 atoms of S73 (P1), 16 k-points, 408 bands: 4928 s on 16 CPU cores (AMD EPYC)
r²SCAN+rVV10, ELF of converged orbitals (for the charges), in VASP at 600 eV, 64 atoms of S73 (P1), 16 k-points, 408 bands: 49 s on 16 CPU cores (AMD EPYC)
Rough PBE steps, only to start the orbitals (for the charges' error bars; the 3 starts that it took to settle the electrons), in VASP at 500 eV, 64 atoms of S73 (P1), 12 k-points, 408 bands: 8693 s on 16 CPU cores (AMD EPYC)
r²SCAN, self-consistent (for the charges' error bars; the 4 passes that it took to settle the electrons), in VASP at 500 eV, 64 atoms of S73 (P1), 12 k-points, 408 bands: 12935 s on 16 CPU cores (AMD EPYC)
Bader basins in critic2, 64 atoms of S73 (P1), grid 100×162×250: 13.8 s with 16 CPU threads (AMD EPYC)
Hirshfeld charges in critic2, 64 atoms of S73 (P1), grid 100×162×250: 32.3 s with 16 CPU threads (AMD EPYC)
